# A pull to the peak of the stress for S1: LiGaPdI4

Its self-consistent runs, the preliminary ones and those for corrections included. Energies and band edges depend on the cutoff and k-points, and different programs and functionals share no zero. A gap that is reported also takes in k-points off these meshes
| Program | Functional | Cutoff (eV) | Cell | Å³/atom | k-points | Energy (eV) | Band edges on its mesh (eV) | Pressure (GPa) | Largest force (eV/Å) |
| --- | --- | --- | --- | --- | --- | --- | --- | --- | --- |
| Our DFT code | r2scan+rvv10 | 500 | Li4Pd4Ga4I16 | 30.325 | 9 | −164347.26432 | 6.4394 7.2242 | −0.001 | 0.0010 |
| Our DFT code | r2scan+rvv10 | 500 | Li4Pd4Ga4I16 | 30.325 | 15 | −164347.26448 | 6.4394 7.2242 | −0.001 | 0.0010 |
| Our DFT code | r2scan+rvv10 | 500 | Li4Pd4Ga4I16 | 30.325 | 12 | −164347.26441 | 6.4394 7.2242 | −0.001 | 0.0011 |
| Our DFT code | r2scan+rvv10 | 500 | Li4Pd4Ga4I16 | 30.457 | 12 | −164347.25989 | 6.3801 7.1649 | −0.085 | 0.0006 |
| Our DFT code | r2scan+rvv10 | 500 | Li4Pd4Ga4I16 | 30.769 | 12 | −164347.25069 | 6.2438 7.0351 | −0.276 | 0.0016 |
| Our DFT code | r2scan+rvv10 | 500 | Li4Pd4Ga4I16 | 30.756 | 12 | −164347.25129 | 6.2525 7.0527 | −0.266 | 0.0006 |
| Our DFT code | r2scan+rvv10 | 500 | Li4Pd4Ga4I16 | 30.410 | 12 | −164347.26001 | 6.4009 7.1845 | −0.055 | 0.0014 |
| Our DFT code | r2scan+rvv10 | 500 | Li4Pd4Ga4I16 | 30.642 | 12 | −164347.19531 | 6.2956 7.0784 | −0.148 | 0.0006 |
| Our DFT code | r2scan+rvv10 | 500 | Li4Pd4Ga4I16 | 30.757 | 12 | −164347.19602 | 6.2471 7.0332 | −0.220 | 0.0007 |
| Our DFT code | r2scan+rvv10 | 500 | Li4Pd4Ga4I16 | 30.747 | 12 | −164347.19602 | 6.2508 7.0366 | −0.215 | 0.0009 |
| Our DFT code | r2scan+rvv10 | 500 | Li4Pd4Ga4I16 | 31.155 | 12 | −164347.00911 | 6.0719 6.8661 | −0.276 | 0.0008 |
| Our DFT code | r2scan+rvv10 | 500 | Li4Pd4Ga4I16 | 31.333 | 12 | −164347.01071 | 6.0006 6.7986 | −0.385 | 0.0009 |
| Our DFT code | r2scan+rvv10 | 500 | Li4Pd4Ga4I16 | 31.317 | 12 | −164347.01089 | 6.0059 6.8035 | −0.375 | 0.0014 |
| Our DFT code | r2scan+rvv10 | 500 | Li4Pd4Ga4I16 | 31.847 | 12 | −164346.76782 | 5.7634 6.5592 | −0.323 | 0.0006 |
| Our DFT code | r2scan+rvv10 | 500 | Li4Pd4Ga4I16 | 31.954 | 12 | −164346.77037 | 5.7141 6.5141 | −0.374 | 0.0009 |
| Our DFT code | r2scan+rvv10 | 500 | Li4Pd4Ga4I16 | 32.013 | 12 | −164346.77090 | 5.6849 6.4881 | −0.398 | 0.0009 |
| Our DFT code | r2scan+rvv10 | 500 | Li4Pd4Ga4I16 | 32.674 | 12 | −164346.53903 | 5.3975 6.2144 | −0.361 | 0.0023 |
| Our DFT code | r2scan+rvv10 | 500 | Li4Pd4Ga4I16 | 32.723 | 12 | −164346.54018 | 5.3709 6.1924 | −0.377 | 0.0012 |
| Our DFT code | r2scan+rvv10 | 500 | Li4Pd4Ga4I16 | 32.727 | 12 | −164346.54030 | 5.3664 6.1905 | −0.373 | 0.0006 |
| Our DFT code | r2scan+rvv10 | 500 | Li4Pd4Ga4I16 | 31.670 | 12 | −164346.89165 | 5.8434 6.6447 | −0.408 | 0.0013 |
| Our DFT code | r2scan+rvv10 | 500 | Li4Pd4Ga4I16 | 32.376 | 12 | −164346.65320 | 5.5197 6.3314 | −0.385 | 0.0022 |
| Our DFT code | r2scan+rvv10 | 500 | Li4Pd4Ga4I16 | 31.494 | 12 | −164346.95226 | 5.9248 6.7247 | −0.401 | 0.0011 |
